# Phonons of Sb2O3 in DFT: Lu3B8Sb5O24

Calculated with VASP (r²SCAN+rVV10) and phonopy.

## The displacements

| Run | Atom | Displacement (Å) | Energy above the undisplaced cell (meV) | Restoring force over displacement (eV/Å²) | Electronic steps |
| --- | --- | --- | --- | --- | --- |
| 1 | O 1 | −0.0141 0.0000 −0.0141 | 3.06 | 10.494 | 11 |
| 2 | Sb 49 | −0.0200 −0.0000 −0.0000 | 5.05 | 19.819 | 13 |
| 3 | O 1 | 0.0141 0.0000 0.0141 | 3.12 | 11.117 | 13 |
| 4 | Sb 49 | 0.0200 0.0000 0.0000 | 4.16 | 20.129 | 10 |

## The run that the report quotes

```
DAV:   4    -0.120168992777E+04   -0.81360E-02   -0.16173E-01  1688   0.463E+00    0.792E-01
DAV:   5    -0.120168497083E+04    0.49569E-02   -0.35106E-02  1776   0.144E+00    0.227E-01
DAV:   6    -0.120168510001E+04   -0.12918E-03   -0.10117E-02  1648   0.789E-01    0.930E-02
DAV:   7    -0.120168510141E+04   -0.14024E-05   -0.15073E-03  1760   0.415E-01    0.371E-02
DAV:   8    -0.120168510974E+04   -0.83238E-05   -0.28615E-04  1752   0.129E-01    0.215E-02
DAV:   9    -0.120168509181E+04    0.17922E-04   -0.47891E-05  1288   0.104E-01    0.118E-02
DAV:  10    -0.120168509364E+04   -0.18268E-05   -0.12447E-05   888   0.540E-02
   1 F= -.12016851E+04 E0= -.12016851E+04  d E =-.616984E-12
```

```
  FREE ENERGIE OF THE ION-ELECTRON SYSTEM (eV)
  ---------------------------------------------------
  free  energy   TOTEN  =     -1201.68509364 eV

  energy  without entropy=    -1201.68509364  energy(sigma->0) =    -1201.68509364
 POSITION                                       TOTAL-FORCE (eV/Angst)
 -----------------------------------------------------------------------------------
     -7.63380     -5.55181     -5.55181        -0.003646     -0.007035     -0.005313
     -7.63380     -0.00000     -0.00000        -0.003646      0.005313      0.007035
     -2.08199     -5.55181      0.00000         0.003978     -0.000629      0.000629
     -2.08199      0.00000     -5.55181         0.002911     -0.009994      0.009994
     -4.85789     -2.77591     -2.77591         0.063041      0.028591     -0.028591
     -4.85789     -8.32772     -8.32772         0.001937     -0.000263      0.000263
    -10.40971     -2.77591     -8.32772        -0.003073      0.001175      0.000915
    -10.40971     -8.32772     -2.77591        -0.003073     -0.000915     -0.001175
     -5.55181     -5.55181     -3.46983         0.003871     -0.008957      0.000159
     -5.55181      0.00000     -9.02164         0.002128      0.000060     -0.000222
      0.00000     -5.55181     -9.02164        -0.000556      0.000567      0.000141
      0.00000      0.00000     -3.46983        -0.009956     -0.000320     -0.000934
     -5.55181     -7.63380     -5.55181         0.002128      0.000222     -0.000060
     -5.55181     -2.08199     -0.00000         0.003871     -0.000159      0.008957
     -0.00000     -7.63380      0.00000        -0.000556     -0.000141     -0.000567
      0.00000     -2.08199     -5.55181        -0.009956      0.000934      0.000320
     -5.55181     -3.46983     -5.55181         0.001557     -0.015621     -0.014374
     -5.55181     -9.02164      0.00000         0.004132      0.003015     -0.000738
     -0.00000     -3.46983      0.00000        -0.001186      0.002034     -0.001862
     -0.00000     -9.02164     -5.55181        -0.007717     -0.003171      0.005457
     -5.55181     -5.55181     -7.63380         0.004132      0.000738     -0.003015
     -5.55181     -0.00000     -2.08199         0.001557      0.014374      0.015621
     -0.00000     -5.55181     -2.08199        -0.001186      0.001862     -0.002034
      0.00000      0.00000     -7.63380        -0.007717     -0.005457      0.003171
     -2.77591     -2.77591     -4.85789         0.136324     -0.109902     -0.042613
     -2.77591     -8.32772    -10.40971         0.002076     -0.001477      0.000087
     -8.32772     -2.77591    -10.40971        -0.003312      0.000012      0.001369
     -8.32772     -8.32772     -4.85789        -0.005583      0.003444     -0.000859
     -2.77591     -2.77591     -0.69392         0.016830      0.015887     -0.004546
     -2.77591     -8.32772     -6.24574         0.003763     -0.000786      0.002094
     -8.32772     -2.77591     -6.24574        -0.005869     -0.000904     -0.000390
     -8.32772     -8.32772     -0.69392        -0.002814     -0.001178      0.000128
     -3.46983     -5.55181     -5.55181         0.006754      0.004403      0.001062
     -3.46983     -0.00000     -0.00000         0.006754     -0.001062     -0.004403
     -9.02164     -5.55181     -0.00000        -0.001694      0.001008     -0.001008
     -9.02164     -0.00000     -5.55181        -0.005256     -0.001338      0.001338
     -2.77591     -4.85789     -2.77591         0.016830      0.004546     -0.015887
     -2.77591    -10.40971     -8.32772         0.003763     -0.002094      0.000786
     -8.32772     -4.85789     -8.32772        -0.002814     -0.000128      0.001178
     -8.32772    -10.40971     -2.77591        -0.005869      0.000390      0.000904
     -2.77591     -0.69392     -2.77591         0.136324      0.042613      0.109902
     -2.77591     -6.24574     -8.32772         0.002076     -0.000087      0.001477
     -8.32772     -0.69392     -8.32772        -0.005583      0.000859     -0.003444
     -8.32772     -6.24574     -2.77591        -0.003312     -0.001369     -0.000012
     -0.69392     -2.77591     -2.77591        -0.012049      0.005840     -0.005840
     -0.69392     -8.32772     -8.32772         0.000653     -0.000691      0.000691
     -6.24574     -2.77591     -8.32772         0.000133     -0.001634     -0.002419
     -6.24574     -8.32772     -2.77591         0.000133      0.002419      0.001634
     -4.04422     -1.48760     -4.06422        -0.382117      0.021702     -0.021702
     -4.06422     -7.03941     -9.61603         0.018479     -0.021197      0.021197
     -9.61603     -1.48760     -9.61603         0.027342     -0.021138      0.019539
     -9.61603     -7.03941     -4.06422         0.027342     -0.019539      0.021138
     -4.26351     -4.26351     -6.84012        -0.048952     -0.021602      0.024341
     -4.26351     -9.81532     -1.28831        -0.048952     -0.024341      0.021602
     -9.81532     -4.26351     -1.28831        -0.016352     -0.025062      0.025062
     -9.81532     -9.81532     -6.84012        -0.015794     -0.021688      0.021688
     -6.84012     -4.26351     -4.26351         0.040972      0.000277     -0.020895
     -6.84012     -9.81532     -9.81532         0.020614     -0.023937     -0.024176
     -1.28831     -4.26351     -9.81532         0.020930     -0.024627     -0.022050
     -1.28831     -9.81532     -4.26351         0.041890      0.004249     -0.024496
     -6.84012     -6.84012     -6.84012         0.020614      0.024176      0.023937
     -6.84012     -1.28831     -1.28831         0.040972      0.020895     -0.000277
     -1.28831     -6.84012     -1.28831         0.020930      0.022050      0.024627
     -1.28831     -1.28831     -6.84012         0.041890      0.024496     -0.004249
     -1.48760     -4.06422     -4.06422         0.006435     -0.026572      0.035105
     -1.48760     -9.61603     -9.61603        -0.023170      0.023623      0.019811
     -7.03941     -4.06422     -9.61603        -0.018772      0.023548      0.021329
     -7.03941     -9.61603     -4.06422        -0.011683      0.013482      0.023742
     -1.48760     -1.48760     -1.48760         0.006435     -0.035105      0.026572
     -1.48760     -7.03941     -7.03941        -0.023170     -0.019811     -0.023623
     -7.03941     -1.48760     -7.03941        -0.011683     -0.023742     -0.013482
     -7.03941     -7.03941     -1.48760        -0.018772     -0.021329     -0.023548
     -4.06422     -4.06422     -1.48760        -0.017343      0.035431     -0.035431
     -4.06422     -9.61603     -7.03941         0.011512      0.023333     -0.023333
     -9.61603     -4.06422     -7.03941         0.027878      0.019696     -0.021421
     -9.61603     -9.61603     -1.48760         0.027878      0.021421     -0.019696
     -4.26351     -6.84012     -4.26351        -0.029574      0.022921     -0.017983
     -4.26351     -1.28831     -9.81532        -0.029574      0.017983     -0.022921
     -9.81532     -6.84012     -9.81532        -0.020670      0.022388     -0.022388
     -9.81532     -1.28831     -4.26351        -0.006766      0.023024     -0.023024
 -----------------------------------------------------------------------------------
    total drift:                               -0.000124     -0.000419      0.000415
```

## Frequencies at the wave vectors that the supercell holds, in THz

(0.500, 0.000, 0.500): 1.14 1.14 1.55 1.55 2.12 2.12 2.28 2.28 2.34 2.34 2.91 2.91 3.60 3.60 3.84 3.84 5.11 5.11 5.60 5.60 5.70 5.70 6.21 6.21 6.73 6.73 7.14 7.14 7.76 7.76 7.97 7.97 10.25 10.25 10.27 10.27 10.53 10.53 10.72 10.72 10.89 10.89 11.44 11.44 11.52 11.52 13.38 13.38 17.60 17.60 18.05 18.05 18.41 18.41 21.24 21.24 21.96 21.96 22.69 22.69
